# Thermodynamic integration for S2: Ga2Sb5F21

Its self-consistent runs, the preliminary ones and those for corrections included. Energies and band edges depend on the cutoff and k-points, and different programs and functionals share no zero
| Program | Functional | Cutoff (eV) | Cell | Å³/atom | k-points | Energy (eV) | Pressure (GPa) | Largest force (eV/Å) |
| --- | --- | --- | --- | --- | --- | --- | --- | --- |
| VASP | r2scan+rvv10 | 600 | Ga2Sb5F21 | 14.292 | 16 | −280.16243 | −0.110 | 0.0322 |
| VASP | r2scan+rvv10 | 600 | Ga4Sb10F42 | 22.100 | 6 | −543.06938 | 1.272 | 5.7302 |
| VASP | r2scan+rvv10 | 600 | Ga4Sb10F42 | 15.331 | 3 | −551.34901 | −2.805 | 4.9328 |
| VASP | r2scan+rvv10 | 600 | Ga4Sb10F42 | 14.942 | 4 | −551.18935 | −2.589 | 3.7433 |
| VASP | r2scan+rvv10 | 600 | Ga4Sb10F42 | 14.440 | 6 | −557.78058 | −0.573 | 2.2577 |
| VASP | r2scan+rvv10 | 600 | Ga4Sb10F42 | 15.100 | 6 | −551.84158 | −1.134 | 3.4660 |
| VASP | r2scan+rvv10 | 600 | Ga4Sb10F42 | 15.401 | 3 | −553.20595 | −1.302 | 3.6034 |
| VASP | r2scan+rvv10 | 600 | Ga4Sb10F42 | 18.779 | 4 | −545.08130 | −1.835 | 3.6197 |
| VASP | r2scan+rvv10 | 600 | Ga4Sb10F42 | 15.693 | 6 | −552.67205 | −1.220 | 3.6082 |
| VASP | r2scan+rvv10 | 600 | Ga4Sb10F42 | 27.062 | 6 | −543.60743 | −0.928 | 4.6983 |
| VASP | r2scan+rvv10 | 600 | Ga4Sb10F42 | 15.296 | 3 | −554.09386 | −0.496 | 4.4215 |
| VASP | r2scan+rvv10 | 600 | Ga4Sb10F42 | 15.190 | 4 | −556.66534 | −1.602 | 2.5031 |
| VASP | r2scan+rvv10 | 600 | Ga4Sb10F42 | 14.642 | 6 | −555.08107 | −2.002 | 1.9587 |
| VASP | r2scan+rvv10 | 600 | Ga4Sb10F42 | 16.602 | 6 | −547.58073 | −2.064 | 4.3741 |
